# Tests for magnetic moments: Zr5Po4F12

The nominal charges in Zr5Po4F12 are Zr +4, Po -2 and F -1.

Our DFT code, spin-polarised r²SCAN, polymorph S1, seeded moments: parallel (some lines and columns)
Crystal: 42 atoms, lattice volume = 829.715 Å³
Starting moments: Σ|m| = 42 μB on 42 of 42 sites
SCF iter   1: F=-195838.489004 eV  dr2=9.49e2  M=11.951 μB ∫|m|=15.469 μB
SCF iter   2: F=-196632.638071 eV  dr2=8.03e1  M=0.000 μB ∫|m|=5.038 μB
SCF iter  12: F=-196679.373795 eV  dr2=3.32e-4  M=0.000 μB ∫|m|=0.029 μB
SCF iter  22: F=-196679.373894 eV  dr2=1.38e-10  M=0.000 μB ∫|m|=0.000 μB
SCF converged after 22 iterations
Magnetization: 0.0000 μB (240.0000 up, 240.0000 down)
Absolute magnetization: 0.0002 μB (∫|ρ↑−ρ↓|, with the PAW one-centre terms)
E sigma→0 (E₀):  -196679.373894 eV

Our DFT code, spin-polarised r²SCAN, polymorph S1, seeded moments: opposed 1 (some lines and columns)
Crystal: 42 atoms, lattice volume = 829.715 Å³
Starting moments: Σ|m| = 42 μB on 42 of 42 sites
SCF iter   1: F=-195908.851496 eV  dr2=8.76e2  M=3.637 μB ∫|m|=16.519 μB
SCF iter   2: F=-196631.997300 eV  dr2=8.03e1  M=0.000 μB ∫|m|=6.077 μB
SCF iter  12: F=-196679.373779 eV  dr2=2.15e-4  M=0.000 μB ∫|m|=0.054 μB
SCF iter  22: F=-196679.373894 eV  dr2=1.66e-10  M=0.000 μB ∫|m|=0.000 μB
SCF converged after 22 iterations
Magnetization: 0.0000 μB (240.0000 up, 240.0000 down)
Absolute magnetization: 0.0001 μB (∫|ρ↑−ρ↓|, with the PAW one-centre terms)
E sigma→0 (E₀):  -196679.373894 eV

Our DFT code, spin-polarised r²SCAN, polymorph S1, seeded moments: opposed 2 (some lines and columns)
Crystal: 42 atoms, lattice volume = 829.715 Å³
Starting moments: Σ|m| = 42 μB on 42 of 42 sites
SCF iter   1: F=-195882.460250 eV  dr2=9.03e2  M=-2.224 μB ∫|m|=16.095 μB
SCF iter   2: F=-196632.116752 eV  dr2=8.03e1  M=0.000 μB ∫|m|=5.743 μB
SCF iter  12: F=-196679.373784 eV  dr2=2.56e-4  M=0.000 μB ∫|m|=0.046 μB
SCF iter  22: F=-196679.373894 eV  dr2=1.79e-10  M=0.000 μB ∫|m|=0.000 μB
SCF converged after 22 iterations
Magnetization: 0.0000 μB (240.0000 up, 240.0000 down)
Absolute magnetization: 0.0002 μB (∫|ρ↑−ρ↓|, with the PAW one-centre terms)
E sigma→0 (E₀):  -196679.373894 eV

Our DFT code, spin-polarised r²SCAN, polymorph S12, a start without moments: parallel (some lines and columns)
Crystal: 42 atoms, lattice volume = 947.432 Å³
SCF iter   1: F=-196238.792003 eV  dr2=5.02e2  M=0.000 μB ∫|m|=0.000 μB
SCF iter   2: F=-196662.842720 eV  dr2=3.42e1  M=0.000 μB ∫|m|=0.000 μB
SCF iter  13: F=-196678.645474 eV  dr2=9.64e-1  M=0.000 μB ∫|m|=0.000 μB
SCF iter  24: F=-196679.568566 eV  dr2=3.78e-7  M=0.000 μB ∫|m|=0.000 μB
SCF converged after 24 iterations
Magnetization: 0.0000 μB (240.0000 up, 240.0000 down)
Absolute magnetization: 0.0000 μB (∫|ρ↑−ρ↓|)
E sigma→0 (E₀):  -196679.552111 eV

Our DFT code, spin-polarised r²SCAN, polymorph S12, a start without moments: opposed 1 (some lines and columns)
Crystal: 84 atoms, lattice volume = 1894.864 Å³
SCF iter   1: F=-392528.165499 eV  dr2=9.53e2  M=0.000 μB ∫|m|=0.000 μB
SCF iter   2: F=-393327.399600 eV  dr2=6.71e1  M=0.000 μB ∫|m|=0.000 μB
SCF iter  12: F=-393359.606656 eV  dr2=1.68e-1  M=0.000 μB ∫|m|=0.000 μB
SCF iter  23: F=-393359.746273 eV  dr2=2.04e-7  M=0.000 μB ∫|m|=0.000 μB
SCF converged after 23 iterations
Magnetization: 0.0000 μB (480.0000 up, 480.0000 down)
Absolute magnetization: 0.0000 μB (∫|ρ↑−ρ↓|)
E sigma→0 (E₀):  -393359.734824 eV

Our DFT code, spin-polarised r²SCAN, polymorph S12, a start without moments: opposed 2 (some lines and columns)
Crystal: 84 atoms, lattice volume = 1894.864 Å³
SCF iter   1: F=-392528.165499 eV  dr2=9.53e2  M=0.000 μB ∫|m|=0.000 μB
SCF iter   2: F=-393327.399600 eV  dr2=6.71e1  M=0.000 μB ∫|m|=0.000 μB
SCF iter  12: F=-393359.606656 eV  dr2=1.68e-1  M=0.000 μB ∫|m|=0.000 μB
SCF iter  23: F=-393359.746273 eV  dr2=2.04e-7  M=0.000 μB ∫|m|=0.000 μB
SCF converged after 23 iterations
Magnetization: 0.0000 μB (480.0000 up, 480.0000 down)
Absolute magnetization: 0.0000 μB (∫|ρ↑−ρ↓|)
E sigma→0 (E₀):  -393359.734824 eV

Fixed total moments in r²SCAN, polymorph S12
M (μB a cell)  E (eV)         above M = 0 (meV a cell)
1.05           -196679.54904  3.07
2.1            -196679.13119  420.92
4.2            -196677.81508  1737.03
8.4            -196674.41166  5140.46
16.8           -196663.03736  16514.76

Our DFT code, spin-polarised r²SCAN, polymorph S143, seeded moments: parallel (some lines and columns)
Crystal: 42 atoms, lattice volume = 953.495 Å³
Starting moments: Σ|m| = 42 μB on 42 of 42 sites
SCF iter   1: F=-195701.824325 eV  dr2=1.05e3  M=18.978 μB ∫|m|=21.241 μB
SCF iter   2: F=-196663.647598 eV  dr2=3.31e1  M=0.705 μB ∫|m|=5.307 μB
SCF iter  20: F=-196679.142397 eV  dr2=6.81e-3  M=0.611 μB ∫|m|=0.786 μB
SCF iter  38: F=-196679.148352 eV  dr2=1.18e-8  M=0.608 μB ∫|m|=0.799 μB
SCF converged after 38 iterations
Magnetization: 0.6078 μB (240.3039 up, 239.6961 down)
Absolute magnetization: 0.8068 μB (∫|ρ↑−ρ↓|, with the PAW one-centre terms)
E sigma→0 (E₀):  -196679.143133 eV

Our DFT code, spin-polarised r²SCAN, polymorph S143, seeded moments: opposed 1 (some lines and columns)
Crystal: 42 atoms, lattice volume = 953.495 Å³
Starting moments: Σ|m| = 42 μB on 42 of 42 sites
SCF iter   1: F=-195888.811703 eV  dr2=8.64e2  M=-0.977 μB ∫|m|=20.516 μB
SCF iter   2: F=-196663.091563 eV  dr2=3.31e1  M=0.494 μB ∫|m|=6.692 μB
SCF iter  27: F=-196679.110643 eV  dr2=4.03e-2  M=0.467 μB ∫|m|=0.793 μB
SCF iter  52: F=-196679.148353 eV  dr2=2.94e-8  M=0.533 μB ∫|m|=0.801 μB
SCF converged after 52 iterations
Magnetization: 0.5330 μB (240.2665 up, 239.7335 down)
Absolute magnetization: 0.8088 μB (∫|ρ↑−ρ↓|, with the PAW one-centre terms)
E sigma→0 (E₀):  -196679.143147 eV

Fixed total moments in r²SCAN, polymorph S143. The parallel start kept small moments, so its end isn't the state with M = 0
M (μB a cell)  E (eV)         above that end (meV a cell)
1.05           -196679.11229  30.85
2.1            -196678.67933  463.81
4.2            -196677.34308  1800.05
8.4            -196673.8941   5249.03
16.8           -196662.42772  16715.41

Our DFT code, spin-polarised r²SCAN, polymorph S227, seeded moments: parallel (some lines and columns)
Crystal: 42 atoms, lattice volume = 965.582 Å³
Starting moments: Σ|m| = 42 μB on 42 of 42 sites
SCF iter   1: F=-195809.484643 eV  dr2=9.41e2  M=16.816 μB ∫|m|=19.436 μB
SCF iter   2: F=-196664.625339 eV  dr2=3.04e1  M=1.332 μB ∫|m|=5.808 μB
SCF iter  21: F=-196678.594677 eV  dr2=2.01e-3  M=0.438 μB ∫|m|=0.820 μB
SCF iter  41: F=-196678.597540 eV  dr2=2.43e-7  M=0.489 μB ∫|m|=0.788 μB
SCF converged after 41 iterations
Magnetization: 0.4889 μB (240.2445 up, 239.7555 down)
Absolute magnetization: 0.7948 μB (∫|ρ↑−ρ↓|, with the PAW one-centre terms)
E sigma→0 (E₀):  -196678.592733 eV

Our DFT code, spin-polarised r²SCAN, polymorph S227, seeded moments: opposed 2 (some lines and columns)
Crystal: 42 atoms, lattice volume = 965.582 Å³
Starting moments: Σ|m| = 42 μB on 42 of 42 sites
SCF iter   1: F=-195976.791619 eV  dr2=7.73e2  M=-0.649 μB ∫|m|=17.584 μB
SCF iter   2: F=-196662.206748 eV  dr2=3.27e1  M=0.422 μB ∫|m|=6.410 μB
SCF iter  30: F=-196678.597153 eV  dr2=3.28e-4  M=-0.114 μB ∫|m|=0.779 μB
SCF iter  59: F=-196678.597557 eV  dr2=2.23e-7  M=-0.126 μB ∫|m|=0.789 μB
SCF converged after 59 iterations
Magnetization: -0.1258 μB (239.9371 up, 240.0629 down)
Absolute magnetization: 0.7958 μB (∫|ρ↑−ρ↓|, with the PAW one-centre terms)
E sigma→0 (E₀):  -196678.592750 eV

Fixed total moments in r²SCAN, polymorph S227. The parallel start kept small moments, so its end isn't the state with M = 0
M (μB a cell)  E (eV)         above that end (meV a cell)
1.05           -196678.54671  46.02
2.1            -196678.06742  525.32
4.2            -196676.79168  1801.05
8.4            -196673.35052  5242.21
16.8           -196662.15858  16434.16

Our DFT code, spin-polarised r²SCAN, polymorph S14, seeded moments: parallel (some lines and columns)
Crystal: 42 atoms, lattice volume = 828.371 Å³
Starting moments: Σ|m| = 42 μB on 42 of 42 sites
SCF iter   1: F=-195807.776205 eV  dr2=9.79e2  M=12.354 μB ∫|m|=15.797 μB
SCF iter   2: F=-196632.971090 eV  dr2=7.93e1  M=0.000 μB ∫|m|=5.021 μB
SCF iter  12: F=-196679.264013 eV  dr2=3.08e-4  M=0.000 μB ∫|m|=0.028 μB
SCF iter  22: F=-196679.264105 eV  dr2=1.21e-10  M=0.000 μB ∫|m|=0.000 μB
SCF converged after 22 iterations
Magnetization: 0.0000 μB (240.0000 up, 240.0000 down)
Absolute magnetization: 0.0001 μB (∫|ρ↑−ρ↓|, with the PAW one-centre terms)
E sigma→0 (E₀):  -196679.264105 eV

Our DFT code, spin-polarised r²SCAN, polymorph S14, seeded moments: opposed 1 (some lines and columns)
Crystal: 42 atoms, lattice volume = 828.371 Å³
Starting moments: Σ|m| = 42 μB on 42 of 42 sites
SCF iter   1: F=-195908.660944 eV  dr2=8.75e2  M=-2.040 μB ∫|m|=16.537 μB
SCF iter   2: F=-196631.848815 eV  dr2=7.98e1  M=0.000 μB ∫|m|=6.241 μB
SCF iter  11: F=-196679.264907 eV  dr2=1.13e-3  M=0.000 μB ∫|m|=0.100 μB
SCF iter  21: F=-196679.264105 eV  dr2=6.53e-10  M=0.000 μB ∫|m|=0.000 μB
SCF converged after 21 iterations
Magnetization: 0.0000 μB (240.0000 up, 240.0000 down)
Absolute magnetization: 0.0002 μB (∫|ρ↑−ρ↓|, with the PAW one-centre terms)
E sigma→0 (E₀):  -196679.264105 eV

Our DFT code, spin-polarised r²SCAN, polymorph S14, seeded moments: opposed 2 (some lines and columns)
Crystal: 42 atoms, lattice volume = 828.371 Å³
Starting moments: Σ|m| = 42 μB on 42 of 42 sites
SCF iter   1: F=-195876.201484 eV  dr2=9.09e2  M=-0.085 μB ∫|m|=16.698 μB
SCF iter   2: F=-196631.728558 eV  dr2=8.00e1  M=0.000 μB ∫|m|=5.914 μB
SCF iter  12: F=-196679.263976 eV  dr2=2.05e-4  M=0.000 μB ∫|m|=0.061 μB
SCF iter  22: F=-196679.264105 eV  dr2=2.19e-10  M=0.000 μB ∫|m|=0.000 μB
SCF converged after 22 iterations
Magnetization: 0.0000 μB (240.0000 up, 240.0000 down)
Absolute magnetization: 0.0001 μB (∫|ρ↑−ρ↓|, with the PAW one-centre terms)
E sigma→0 (E₀):  -196679.264105 eV

Our DFT code, spin-polarised r²SCAN, polymorph S221, seeded moments: opposed 1 (some lines and columns)
Crystal: 42 atoms, lattice volume = 941.669 Å³
Starting moments: Σ|m| = 42 μB on 42 of 42 sites
SCF iter   1: F=-196165.744962 eV  dr2=5.77e2  M=0.243 μB ∫|m|=16.722 μB
SCF iter   2: F=-196663.991824 eV  dr2=2.94e1  M=0.814 μB ∫|m|=6.908 μB
SCF iter  31: F=-196678.567157 eV  dr2=1.37e-3  M=0.129 μB ∫|m|=0.656 μB
SCF iter  60: F=-196678.566239 eV  dr2=6.49e-9  M=0.407 μB ∫|m|=0.492 μB
SCF converged after 60 iterations
Magnetization: 0.4068 μB (240.2034 up, 239.7966 down)
Absolute magnetization: 0.4967 μB (∫|ρ↑−ρ↓|, with the PAW one-centre terms)
E sigma→0 (E₀):  -196678.557675 eV

Our DFT code, spin-polarised r²SCAN, polymorph S221, seeded moments: opposed 2 (some lines and columns)
Crystal: 42 atoms, lattice volume = 941.669 Å³
Starting moments: Σ|m| = 42 μB on 42 of 42 sites
SCF iter   1: F=-196137.633831 eV  dr2=6.06e2  M=-2.918 μB ∫|m|=16.991 μB
SCF iter   2: F=-196663.343442 eV  dr2=3.02e1  M=0.157 μB ∫|m|=6.390 μB
SCF iter  32: F=-196678.560708 eV  dr2=5.18e-6  M=0.003 μB ∫|m|=0.106 μB
SCF iter  63: F=-196678.560720 eV  dr2=1.03e-9  M=-0.003 μB ∫|m|=0.052 μB
SCF converged after 63 iterations
Magnetization: -0.0029 μB (239.9985 up, 240.0015 down)
Absolute magnetization: 0.0535 μB (∫|ρ↑−ρ↓|, with the PAW one-centre terms)
E sigma→0 (E₀):  -196678.548136 eV

Fixed total moments in r²SCAN, polymorph S221. The parallel start kept small moments, so its end isn't the state with M = 0
M (μB a cell)  E (eV)         above that end (meV a cell)
1.05           -196678.51398  50.65
2.1            -196678.04857  516.07
4.2            -196676.86281  1701.83
8.4            -196673.46575  5098.88
16.8           -196662.70554  15859.10

Our DFT code, spin-polarised r²SCAN, polymorph S4, seeded moments: parallel (some lines and columns)
Crystal: 42 atoms, lattice volume = 841.345 Å³
Starting moments: Σ|m| = 42 μB on 42 of 42 sites
SCF iter   1: F=-195903.948102 eV  dr2=8.79e2  M=11.502 μB ∫|m|=15.223 μB
SCF iter   2: F=-196639.069617 eV  dr2=7.16e1  M=0.000 μB ∫|m|=5.061 μB
SCF iter  11: F=-196679.449482 eV  dr2=1.02e-3  M=0.000 μB ∫|m|=0.037 μB
SCF iter  21: F=-196679.451798 eV  dr2=2.19e-10  M=0.000 μB ∫|m|=0.000 μB
SCF converged after 21 iterations
Magnetization: 0.0000 μB (240.0000 up, 240.0000 down)
Absolute magnetization: 0.0001 μB (∫|ρ↑−ρ↓|, with the PAW one-centre terms)
E sigma→0 (E₀):  -196679.451798 eV

Our DFT code, spin-polarised r²SCAN, polymorph S4, seeded moments: opposed 1 (some lines and columns)
Crystal: 42 atoms, lattice volume = 841.345 Å³
Starting moments: Σ|m| = 42 μB on 42 of 42 sites
SCF iter   1: F=-195952.052460 eV  dr2=8.29e2  M=-0.655 μB ∫|m|=16.255 μB
SCF iter   2: F=-196638.082798 eV  dr2=7.19e1  M=0.000 μB ∫|m|=6.108 μB
SCF iter  11: F=-196679.449470 eV  dr2=8.77e-4  M=0.000 μB ∫|m|=0.061 μB
SCF iter  20: F=-196679.451798 eV  dr2=1.22e-9  M=0.000 μB ∫|m|=0.000 μB
SCF converged after 20 iterations
Magnetization: 0.0000 μB (240.0000 up, 240.0000 down)
Absolute magnetization: 0.0001 μB (∫|ρ↑−ρ↓|, with the PAW one-centre terms)
E sigma→0 (E₀):  -196679.451798 eV

Our DFT code, spin-polarised r²SCAN, polymorph S4, seeded moments: opposed 2 (some lines and columns)
Crystal: 42 atoms, lattice volume = 841.345 Å³
Starting moments: Σ|m| = 42 μB on 42 of 42 sites
SCF iter   1: F=-195992.764836 eV  dr2=7.88e2  M=-1.789 μB ∫|m|=15.443 μB
SCF iter   2: F=-196638.032479 eV  dr2=7.21e1  M=0.000 μB ∫|m|=5.708 μB
SCF iter  11: F=-196679.449424 eV  dr2=8.08e-4  M=0.000 μB ∫|m|=0.077 μB
SCF iter  21: F=-196679.451798 eV  dr2=4.42e-10  M=0.000 μB ∫|m|=0.000 μB
SCF converged after 21 iterations
Magnetization: 0.0000 μB (240.0000 up, 240.0000 down)
Absolute magnetization: 0.0002 μB (∫|ρ↑−ρ↓|, with the PAW one-centre terms)
E sigma→0 (E₀):  -196679.451798 eV

Our DFT code, spin-polarised r²SCAN, polymorph S55, a start without moments: parallel (some lines and columns)
Crystal: 42 atoms, lattice volume = 984.460 Å³
SCF iter   1: F=-196227.224987 eV  dr2=5.17e2  M=0.000 μB ∫|m|=0.000 μB
SCF iter   2: F=-196488.423882 eV  dr2=2.09e2  M=0.000 μB ∫|m|=0.000 μB
SCF iter  18: F=-196676.696809 eV  dr2=2.61e0  M=0.000 μB ∫|m|=0.000 μB
SCF iter  34: F=-196679.217864 eV  dr2=1.86e-6  M=0.000 μB ∫|m|=0.000 μB
SCF converged after 34 iterations
Magnetization: 0.0000 μB (240.0000 up, 240.0000 down)
Absolute magnetization: 0.0000 μB (∫|ρ↑−ρ↓|)
E sigma→0 (E₀):  -196679.202181 eV

Our DFT code, spin-polarised r²SCAN, polymorph S55, a start without moments: opposed 1 (some lines and columns)
Crystal: 84 atoms, lattice volume = 1968.919 Å³
SCF iter   1: F=-392494.244991 eV  dr2=9.92e2  M=0.000 μB ∫|m|=0.000 μB
SCF iter   2: F=-393326.184244 eV  dr2=6.81e1  M=0.000 μB ∫|m|=0.000 μB
SCF iter  12: F=-393357.899123 eV  dr2=1.18e0  M=0.000 μB ∫|m|=0.000 μB
SCF iter  23: F=-393359.013070 eV  dr2=3.19e-6  M=0.000 μB ∫|m|=0.000 μB
SCF converged after 23 iterations
Magnetization: 0.0000 μB (480.0000 up, 480.0000 down)
Absolute magnetization: 0.0000 μB (∫|ρ↑−ρ↓|)
E sigma→0 (E₀):  -393358.999313 eV

Our DFT code, spin-polarised r²SCAN, polymorph S55, a start without moments: opposed 2 (some lines and columns)
Crystal: 84 atoms, lattice volume = 1968.919 Å³
SCF iter   1: F=-392494.244991 eV  dr2=9.92e2  M=0.000 μB ∫|m|=0.000 μB
SCF iter   2: F=-393326.184244 eV  dr2=6.81e1  M=0.000 μB ∫|m|=0.000 μB
SCF iter  12: F=-393357.899123 eV  dr2=1.18e0  M=0.000 μB ∫|m|=0.000 μB
SCF iter  23: F=-393359.013070 eV  dr2=3.19e-6  M=0.000 μB ∫|m|=0.000 μB
SCF converged after 23 iterations
Magnetization: 0.0000 μB (480.0000 up, 480.0000 down)
Absolute magnetization: 0.0000 μB (∫|ρ↑−ρ↓|)
E sigma→0 (E₀):  -393358.999313 eV

Fixed total moments in r²SCAN, polymorph S55
M (μB a cell)  E (eV)         above M = 0 (meV a cell)
1.05           -196679.19496  7.22
2.1            -196678.75429  447.89
4.2            -196677.41986  1782.32
8.4            -196674.01621  5185.98
16.8           -196662.56717  16635.01

Our DFT code, spin-polarised r²SCAN, polymorph S6, seeded moments: parallel (some lines and columns)
Crystal: 42 atoms, lattice volume = 841.157 Å³
Starting moments: Σ|m| = 42 μB on 42 of 42 sites
SCF iter   1: F=-195832.357049 eV  dr2=9.65e2  M=11.641 μB ∫|m|=15.567 μB
SCF iter   2: F=-196631.616258 eV  dr2=8.45e1  M=0.000 μB ∫|m|=5.086 μB
SCF iter  12: F=-196679.164971 eV  dr2=5.90e-4  M=0.000 μB ∫|m|=0.033 μB
SCF iter  23: F=-196679.167177 eV  dr2=5.15e-10  M=0.000 μB ∫|m|=0.000 μB
SCF converged after 23 iterations
Magnetization: 0.0000 μB (240.0000 up, 240.0000 down)
Absolute magnetization: 0.0004 μB (∫|ρ↑−ρ↓|, with the PAW one-centre terms)
E sigma→0 (E₀):  -196679.167176 eV

Our DFT code, spin-polarised r²SCAN, polymorph S6, seeded moments: opposed 1 (some lines and columns)
Crystal: 42 atoms, lattice volume = 841.157 Å³
Starting moments: Σ|m| = 42 μB on 42 of 42 sites
SCF iter   1: F=-195883.305475 eV  dr2=9.13e2  M=-0.052 μB ∫|m|=17.527 μB
SCF iter   2: F=-196630.061921 eV  dr2=8.55e1  M=0.000 μB ∫|m|=6.193 μB
SCF iter  12: F=-196679.167027 eV  dr2=5.30e-4  M=0.000 μB ∫|m|=0.036 μB
SCF iter  22: F=-196679.167177 eV  dr2=1.53e-10  M=0.000 μB ∫|m|=0.000 μB
SCF converged after 22 iterations
Magnetization: 0.0000 μB (240.0000 up, 240.0000 down)
Absolute magnetization: 0.0003 μB (∫|ρ↑−ρ↓|, with the PAW one-centre terms)
E sigma→0 (E₀):  -196679.167176 eV

Our DFT code, spin-polarised r²SCAN, polymorph S6, seeded moments: opposed 2 (some lines and columns)
Crystal: 42 atoms, lattice volume = 841.157 Å³
Starting moments: Σ|m| = 42 μB on 42 of 42 sites
SCF iter   1: F=-195879.683842 eV  dr2=9.17e2  M=-0.494 μB ∫|m|=17.517 μB
SCF iter   2: F=-196630.691715 eV  dr2=8.48e1  M=0.000 μB ∫|m|=6.210 μB
SCF iter  12: F=-196679.166864 eV  dr2=5.29e-4  M=-0.000 μB ∫|m|=0.094 μB
SCF iter  23: F=-196679.167177 eV  dr2=6.82e-10  M=-0.000 μB ∫|m|=0.000 μB
SCF converged after 23 iterations
Magnetization: -0.0000 μB (240.0000 up, 240.0000 down)
Absolute magnetization: 0.0001 μB (∫|ρ↑−ρ↓|, with the PAW one-centre terms)
E sigma→0 (E₀):  -196679.167176 eV

Our DFT code, spin-polarised r²SCAN, polymorph S7, seeded moments: parallel (some lines and columns)
Crystal: 42 atoms, lattice volume = 839.968 Å³
Starting moments: Σ|m| = 42 μB on 42 of 42 sites
SCF iter   1: F=-195818.724061 eV  dr2=9.73e2  M=11.778 μB ∫|m|=15.459 μB
SCF iter   2: F=-196637.014919 eV  dr2=7.54e1  M=0.000 μB ∫|m|=5.052 μB
SCF iter  12: F=-196679.319438 eV  dr2=2.24e-4  M=0.000 μB ∫|m|=0.026 μB
SCF iter  22: F=-196679.319510 eV  dr2=8.35e-11  M=0.000 μB ∫|m|=0.000 μB
SCF converged after 22 iterations
Magnetization: 0.0000 μB (240.0000 up, 240.0000 down)
Absolute magnetization: 0.0002 μB (∫|ρ↑−ρ↓|, with the PAW one-centre terms)
E sigma→0 (E₀):  -196679.319510 eV

Our DFT code, spin-polarised r²SCAN, polymorph S7, seeded moments: opposed 1 (some lines and columns)
Crystal: 42 atoms, lattice volume = 839.968 Å³
Starting moments: Σ|m| = 42 μB on 42 of 42 sites
SCF iter   1: F=-195860.471402 eV  dr2=9.30e2  M=2.782 μB ∫|m|=17.246 μB
SCF iter   2: F=-196636.031296 eV  dr2=7.58e1  M=0.000 μB ∫|m|=6.299 μB
SCF iter  12: F=-196679.319378 eV  dr2=1.74e-4  M=0.000 μB ∫|m|=0.059 μB
SCF iter  22: F=-196679.319510 eV  dr2=3.18e-10  M=0.000 μB ∫|m|=0.000 μB
SCF converged after 22 iterations
Magnetization: 0.0000 μB (240.0000 up, 240.0000 down)
Absolute magnetization: 0.0001 μB (∫|ρ↑−ρ↓|, with the PAW one-centre terms)
E sigma→0 (E₀):  -196679.319510 eV

Our DFT code, spin-polarised r²SCAN, polymorph S7, seeded moments: opposed 2 (some lines and columns)
Crystal: 42 atoms, lattice volume = 839.968 Å³
Starting moments: Σ|m| = 42 μB on 42 of 42 sites
SCF iter   1: F=-195858.633340 eV  dr2=9.32e2  M=-1.650 μB ∫|m|=17.244 μB
SCF iter   2: F=-196635.661558 eV  dr2=7.64e1  M=0.000 μB ∫|m|=5.919 μB
SCF iter  11: F=-196679.317142 eV  dr2=1.03e-3  M=0.000 μB ∫|m|=0.062 μB
SCF iter  20: F=-196679.319510 eV  dr2=1.27e-9  M=0.000 μB ∫|m|=0.000 μB
SCF converged after 20 iterations
Magnetization: 0.0000 μB (240.0000 up, 240.0000 down)
Absolute magnetization: 0.0002 μB (∫|ρ↑−ρ↓|, with the PAW one-centre terms)
E sigma→0 (E₀):  -196679.319510 eV

Our DFT code, spin-polarised r²SCAN, polymorph S8, seeded moments: parallel (some lines and columns)
Crystal: 42 atoms, lattice volume = 838.702 Å³
Starting moments: Σ|m| = 42 μB on 42 of 42 sites
SCF iter   1: F=-195860.106534 eV  dr2=9.25e2  M=11.986 μB ∫|m|=15.594 μB
SCF iter   2: F=-196637.504785 eV  dr2=7.40e1  M=0.000 μB ∫|m|=5.052 μB
SCF iter  11: F=-196679.363971 eV  dr2=1.28e-3  M=0.000 μB ∫|m|=0.041 μB
SCF iter  21: F=-196679.366384 eV  dr2=3.74e-10  M=0.000 μB ∫|m|=0.000 μB
SCF converged after 21 iterations
Magnetization: 0.0000 μB (240.0000 up, 240.0000 down)
Absolute magnetization: 0.0002 μB (∫|ρ↑−ρ↓|, with the PAW one-centre terms)
E sigma→0 (E₀):  -196679.366384 eV

Our DFT code, spin-polarised r²SCAN, polymorph S8, seeded moments: opposed 1 (some lines and columns)
Crystal: 42 atoms, lattice volume = 838.702 Å³
Starting moments: Σ|m| = 42 μB on 42 of 42 sites
SCF iter   1: F=-195981.095364 eV  dr2=8.02e2  M=5.245 μB ∫|m|=16.592 μB
SCF iter   2: F=-196635.540491 eV  dr2=7.56e1  M=0.000 μB ∫|m|=6.094 μB
SCF iter  11: F=-196679.363998 eV  dr2=9.10e-4  M=0.000 μB ∫|m|=0.069 μB
SCF iter  21: F=-196679.366384 eV  dr2=2.74e-10  M=0.000 μB ∫|m|=0.000 μB
SCF converged after 21 iterations
Magnetization: 0.0000 μB (240.0000 up, 240.0000 down)
Absolute magnetization: 0.0002 μB (∫|ρ↑−ρ↓|, with the PAW one-centre terms)
E sigma→0 (E₀):  -196679.366384 eV

Our DFT code, spin-polarised r²SCAN, polymorph S8, seeded moments: opposed 2 (some lines and columns)
Crystal: 42 atoms, lattice volume = 838.702 Å³
Starting moments: Σ|m| = 42 μB on 42 of 42 sites
SCF iter   1: F=-195966.640768 eV  dr2=8.16e2  M=0.965 μB ∫|m|=15.526 μB
SCF iter   2: F=-196636.400860 eV  dr2=7.48e1  M=0.000 μB ∫|m|=5.628 μB
SCF iter  11: F=-196679.363992 eV  dr2=1.05e-3  M=0.000 μB ∫|m|=0.059 μB
SCF iter  20: F=-196679.366384 eV  dr2=1.19e-9  M=0.000 μB ∫|m|=0.000 μB
SCF converged after 20 iterations
Magnetization: 0.0000 μB (240.0000 up, 240.0000 down)
Absolute magnetization: 0.0002 μB (∫|ρ↑−ρ↓|, with the PAW one-centre terms)
E sigma→0 (E₀):  -196679.366384 eV
